# More states and competing phases in DFT: MgHg2B12O21

DFT here is VASP in r²SCAN+rVV10.

B2O3, as DFT relaxed it:
Cmc21; a 7.787, b 4.596, c 4.124, α 90.0, β 90.0, γ 90.0
B 8b 0.664 0.339 0.432
O 4a 0.000 0.750 0.502
O 8b 0.293 0.631 0.580
B has 4 O at 1.38–1.51 Å.

The relaxation of B2O3 on the coarser k-mesh, printed by the script:
step  energy/eV  volume/Å³  force/(eV/Å)  pressure/GPa  cycles
   1  -89.48263      74.31        0.0625        -0.774       8
   2  -89.48444     73.675        0.0292        -0.031       9
   3  -89.48498     73.806        0.0028         0.015       9

VASP's OSZICAR for B2O3, on the final 6×6×6 k-mesh:
       N       E                     dE             d eps       ncg     rms          rms(c)
DAV:   1    -0.894939209271E+02   -0.89494E+02   -0.18401E+00  5272   0.190E+01    0.110E+00
DAV:   2    -0.894844545687E+02    0.94664E-02   -0.88854E-02  6264   0.454E+00    0.586E-01
DAV:   3    -0.894848408208E+02   -0.38625E-03   -0.20104E-02  6680   0.136E+00    0.250E-01
DAV:   4    -0.894852429996E+02   -0.40218E-03   -0.37626E-03  6752   0.135E+00    0.137E-01
DAV:   5    -0.894849181145E+02    0.32489E-03   -0.10006E-03  6608   0.659E-01    0.170E-02
DAV:   6    -0.894849621273E+02   -0.44013E-04   -0.33806E-04  6504   0.132E-01    0.256E-02
DAV:   7    -0.894849565060E+02    0.56213E-05   -0.17008E-05  6088   0.830E-02    0.844E-03
DAV:   8    -0.894849565926E+02   -0.86624E-07   -0.44183E-06  3600   0.267E-02
   1 F= -.89484957E+02 E0= -.89484957E+02  d E =-.510756E-11

O, as DFT relaxed it:
C2/m; a 5.628, b 3.272, c 4.215, α 90.0, β 121.6, γ 90.0
O 4i 0.521 0.500 0.156
O–O contacts of 1.21 Å.

The relaxation of O on the coarser k-mesh, printed by the script:
step  energy/eV  volume/Å³  force/(eV/Å)  pressure/GPa  cycles
   1    -11.602     37.096        1.6861          -3.3      19
   2   -11.6032     36.359        1.6812        -3.323      12
   3   -11.6108     32.084        1.4125         -2.62      13
   4  -11.61164     31.813        1.3278         3.004      12
   5  -11.62405     36.474        0.3525        -0.935      14
   6  -11.62739     34.811        0.1658        -0.515      12
   7  -11.62689     31.366        0.0635          0.44      13
   8  -11.63092     33.064        0.2554        -0.515      13
   9  -11.63252     32.194          0.31        -0.506      11
  10  -11.63317      32.34        0.2846         0.635      12
  11  -11.63546     32.888        0.1295        -0.302      12
  12  -11.63578     32.996         0.105        -0.259      11
  13  -11.63597     33.188        0.0412        -0.012      12
  14  -11.63599     33.132        0.0677        -0.212      12
  15  -11.63602     33.067        0.0034        -0.077      12

VASP's OSZICAR for O, on the final 13×12×9 k-mesh:
       N       E                     dE             d eps       ncg     rms          rms(c)
DAV:   1     0.924375863719E+02    0.92438E+02   -0.62604E+03 53468   0.766E+02
DAV:   2    -0.906660554655E+01   -0.10150E+03   -0.86607E+02 66448   0.290E+02
DAV:   3    -0.157668551787E+02   -0.67002E+01   -0.65995E+01 77008   0.691E+01
DAV:   4    -0.158820918928E+02   -0.11524E+00   -0.11513E+00 69795   0.116E+01
DAV:   5    -0.158847923433E+02   -0.27005E-02   -0.27000E-02 74708   0.195E+00
DAV:   6    -0.158848737727E+02   -0.81429E-04   -0.81420E-04 71703   0.354E-01    0.607E+00
DAV:   7    -0.115517134293E+02    0.43332E+01   -0.76152E-01 62235   0.124E+01    0.411E+00
DAV:   8    -0.116418191691E+02   -0.90106E-01   -0.29693E-01 72888   0.553E+00    0.193E+00
DAV:   9    -0.116138672033E+02    0.27952E-01   -0.87766E-02 82500   0.281E+00    0.983E-01
DAV:  10    -0.116348088919E+02   -0.20942E-01   -0.29328E-02 63384   0.196E+00    0.320E-01
DAV:  11    -0.116356512705E+02   -0.84238E-03   -0.21235E-03 70114   0.524E-01    0.127E-01
DAV:  12    -0.116357507495E+02   -0.99479E-04   -0.32635E-04 62334   0.227E-01    0.687E-02
DAV:  13    -0.116358715264E+02   -0.12078E-03   -0.10600E-04 60805   0.107E-01    0.123E-02
DAV:  14    -0.116358759676E+02   -0.44412E-05   -0.63768E-06 76545   0.201E-02    0.783E-03
DAV:  15    -0.116358776485E+02   -0.16809E-05   -0.58873E-06 62097   0.245E-02    0.395E-03
DAV:  16    -0.116358775743E+02    0.74216E-07   -0.82426E-07 63189   0.829E-03
   1 F= -.11635878E+02 E0= -.11635878E+02  d E =-.120708E-17  mag=     2.0000
